# Ordering by a cluster expansion and Monte Carlo: Li2Cr2AsBr5

DFT here is VASP in r²SCAN+rVV10.

## The cells

The lattice of Li2Cr2AsBr5 (F1), in its primitive cell (Å, degrees and fractional coordinates), with the shared sites' fillings Li 0.5, Cr 0.5
Pm; a 7.710, b 3.717, c 17.095, α 90.0, β 94.3, γ 90.0
Br 0.948 0.500 0.033
Br 0.886 0.500 0.690
Br 0.385 0.500 0.695
Br 0.680 0.000 0.861
Br 0.112 0.000 0.542
Br 0.148 0.000 0.858
Li/Cr 0.636 0.000 0.715
Li/Cr 0.861 0.500 0.524
Li/Cr 0.916 0.500 0.878
Li/Cr 0.140 0.000 0.711
Br 0.611 0.000 0.546
As 0.557 0.500 0.176
Br 0.060 0.000 0.217
Br 0.350 0.500 0.379
As 0.470 0.000 0.084
Br 0.813 0.500 0.376
Li/Cr 0.357 0.500 0.528
Li/Cr 0.203 0.500 0.150
Li/Cr 0.579 0.000 0.363
Li/Cr 0.811 0.000 0.109
These earlier DFT states of the polymorph couldn't be matched to this lattice, so the fit and its Monte Carlo leave them out. Their energies from the lowest ordering on it, in meV per atom, are F1-SQS 91.48

The last line of VASP's OSZICAR on the fine mesh, in eV for the primitive cell
F1-1, 20 atoms: 1 F= -.26366292E+03 E0= -.26366292E+03  d E =-.170556E-11  mag=    15.9984
F1-33, 60 atoms: 1 F= -.79060674E+03 E0= -.79060674E+03  d E =-.186573E-11  mag=    47.9980
F1-14, 60 atoms: 1 F= -.79024114E+03 E0= -.79022837E+03  d E =-.255361E-01  mag=    48.0026
F1-88, 60 atoms: 1 F= -.78977392E+03 E0= -.78975629E+03  d E =-.352602E-01  mag=    48.0000
O5, 40 atoms: 1 F= -.52646076E+03 E0= -.52646076E+03  d E =-.295785E-12  mag=    32.0004
O6, 40 atoms: 1 F= -.52591281E+03 E0= -.52589377E+03  d E =-.380783E-01  mag=    32.0006
O7, 40 atoms: 1 F= -.52515687E+03 E0= -.52513840E+03  d E =-.369423E-01  mag=    31.9989
O8, 20 atoms: 1 F= -.26251527E+03 E0= -.26249619E+03  d E =-.381606E-01  mag=    15.9998
O9, 20 atoms: 1 F= -.26213968E+03 E0= -.26212581E+03  d E =-.277465E-01  mag=    16.0004
O10, 20 atoms: 1 F= -.26207794E+03 E0= -.26206363E+03  d E =-.286104E-01  mag=    16.0004
O11, 20 atoms: 1 F= -.26207310E+03 E0= -.26206145E+03  d E =-.232850E-01  mag=    16.0004

Orderings in DFT, in meV per atom from the lowest. Those without an earlier name are named O with their rank
| Ordering | Atoms | Space group | Volume (Å³/atom) | Gap in r²SCAN+rVV10 (eV) | DFT | Predicted with it left out |
| --- | --- | --- | --- | --- | --- | --- |
| F1-1 | 20 | Pm | 23.85 | 0.446 | 0.00 | −4.92 |
| F1-33 | 60 | P1 | 23.97 | 0.405 | 6.37 | 9.02 |
| F1-14 | 60 | P1 | 23.92 | 0.000 | 12.67 | 13.83 |
| F1-88 | 60 | P1 | 23.99 | 0.000 | 20.54 | 21.98 |
| O5 | 40 | P1 | 23.89 | 0.453 | 21.63 | 22.77 |
| O6 | 40 | P1 | 23.99 | 0.000 | 35.80 | 33.93 |
| O7 | 40 | P1 | 24.25 | 0.000 | 54.69 | 54.80 |
| O8 | 20 | P1 | 24.25 | 0.000 | 58.34 | 58.69 |
| O9 | 20 | P1 | 24.37 | 0.000 | 76.86 | 77.58 |
| O10 | 20 | P1 | 24.22 | 0.000 | 79.96 | 78.14 |
| O11 | 20 | P1 | 24.50 | 0.000 | 80.07 | 79.29 |

## The lowest new orderings as DFT relaxed them

O5: a 7.401, b 8.295, c 17.244, α 93.1, β 90.3, γ 115.3
Br 0.725 0.947 0.036
Br 0.670 0.876 0.694
Br 0.461 0.391 0.688
Br 0.834 0.676 0.867
Br 0.552 0.118 0.538
Br 0.578 0.152 0.868
Li 0.826 0.647 0.721
Li 0.679 0.855 0.519
Cr 0.703 0.912 0.867
Li 0.575 0.142 0.721
Br 0.832 0.626 0.539
As 0.538 0.569 0.175
Br 0.540 0.071 0.212
Br 0.417 0.341 0.388
As 0.726 0.447 0.073
Br 0.651 0.814 0.370
Cr 0.441 0.368 0.536
Cr 0.372 0.239 0.137
Li 0.806 0.589 0.382
Cr 0.893 0.777 0.113
Br 0.223 0.946 0.034
Br 0.190 0.894 0.702
Br 0.951 0.385 0.699
Br 0.350 0.670 0.870
Br 0.043 0.109 0.552
Br 0.063 0.153 0.854
Li 0.318 0.626 0.726
Li 0.187 0.877 0.513
Li 0.209 0.907 0.871
Cr 0.061 0.134 0.705
Br 0.312 0.609 0.543
As 0.040 0.570 0.174
Br 0.042 0.070 0.212
Br 0.938 0.346 0.374
As 0.225 0.447 0.073
Br 0.172 0.822 0.367
Li 0.926 0.358 0.523
Cr 0.872 0.240 0.139
Cr 0.293 0.582 0.372
Cr 0.392 0.777 0.112
Energy 21.63 meV per atom.

O6: a 7.382, b 7.606, c 17.137, α 94.0, β 90.0, γ 88.9
Br 0.254 0.055 0.963
Br 0.254 0.113 0.311
Br 0.254 0.614 0.310
Br 0.496 0.318 0.136
Br 0.507 0.905 0.465
Br 0.504 0.852 0.136
Li 0.512 0.367 0.291
Cr 0.250 0.139 0.466
Cr 0.253 0.084 0.127
Li 0.512 0.859 0.294
Br 0.507 0.403 0.460
As 0.249 0.412 0.820
Br 0.494 0.932 0.783
Br 0.239 0.652 0.615
As 0.485 0.536 0.921
Br 0.245 0.179 0.616
Cr 0.252 0.640 0.465
Cr 0.253 0.748 0.851
Li 0.509 0.423 0.631
Cr 0.508 0.213 0.882
Br 0.754 0.058 0.966
Br 0.752 0.112 0.303
Br 0.752 0.612 0.301
Br 0.001 0.318 0.136
Br 0.996 0.874 0.459
Br 0.009 0.853 0.136
Li 0.994 0.365 0.289
Li 0.755 0.133 0.489
Cr 0.753 0.085 0.132
Li 0.993 0.854 0.294
Br 0.991 0.371 0.455
As 0.754 0.445 0.830
Br 0.012 0.937 0.784
Br 0.757 0.655 0.625
As 0.017 0.539 0.922
Br 0.761 0.187 0.634
Li 0.750 0.646 0.475
Li 0.757 0.797 0.851
Cr 0.998 0.420 0.631
Cr 0.997 0.216 0.883
Energy 35.80 meV per atom.

O7: a 7.425, b 7.649, c 17.542, α 94.3, β 102.4, γ 89.7
Br 0.228 0.056 0.967
Br 0.910 0.114 0.313
Br 0.908 0.612 0.308
Br 0.067 0.315 0.138
Br 0.231 0.898 0.459
Br 0.069 0.853 0.138
Li 0.157 0.372 0.291
Cr 0.987 0.141 0.468
Cr 0.817 0.082 0.129
Li 0.156 0.848 0.291
Br 0.244 0.406 0.456
As 0.144 0.446 0.823
Br 0.388 0.932 0.784
Br 0.059 0.656 0.608
As 0.454 0.540 0.916
Br 0.063 0.171 0.613
Cr 0.985 0.638 0.462
Cr 0.184 0.770 0.858
Li 0.323 0.414 0.625
Li 0.443 0.188 0.891
Br 0.739 0.057 0.966
Br 0.408 0.112 0.310
Br 0.401 0.610 0.294
Br 0.573 0.315 0.137
Br 0.725 0.871 0.457
Br 0.575 0.853 0.137
Li 0.642 0.371 0.290
Cr 0.488 0.137 0.465
Cr 0.317 0.082 0.128
Li 0.642 0.847 0.293
Br 0.733 0.379 0.457
As 0.675 0.444 0.825
Br 0.894 0.940 0.789
Br 0.575 0.641 0.637
As 0.962 0.569 0.925
Br 0.562 0.159 0.610
Li 0.497 0.664 0.501
Cr 0.671 0.768 0.857
Li 0.818 0.414 0.631
Cr 0.945 0.236 0.892
Energy 54.69 meV per atom.

O8: a 3.680, b 7.619, c 17.342, α 94.2, β 89.9, γ 90.9
Br 0.499 0.045 0.966
Br 0.480 0.120 0.304
Br 0.529 0.602 0.299
Br 0.010 0.317 0.131
Br 0.003 0.886 0.456
Br 0.995 0.850 0.143
Li 0.008 0.361 0.282
Li 0.500 0.139 0.473
Cr 0.503 0.082 0.123
Cr 0.008 0.858 0.299
Br 0.002 0.386 0.459
As 0.488 0.462 0.828
Br 1.000 0.930 0.784
Br 0.509 0.652 0.623
As 0.990 0.560 0.922
Br 0.496 0.189 0.629
Li 0.503 0.636 0.467
Cr 0.495 0.780 0.861
Cr 0.003 0.421 0.626
Li 0.001 0.200 0.890
Energy 58.34 meV per atom.

O9: a 3.732, b 7.803, c 16.791, α 94.6, β 89.9, γ 90.0
Br 0.504 0.057 0.964
Br 0.502 0.108 0.312
Br 0.502 0.611 0.308
Br 0.002 0.307 0.138
Br 0.999 0.886 0.464
Br 0.002 0.849 0.138
Li 0.004 0.360 0.290
Cr 0.499 0.136 0.470
Cr 0.502 0.076 0.126
Li 0.004 0.854 0.293
Br 0.999 0.385 0.457
As 0.502 0.476 0.825
Br 0.003 0.927 0.781
Br 0.497 0.652 0.614
As 0.001 0.568 0.922
Br 0.497 0.177 0.619
Cr 0.499 0.638 0.465
Cr 0.502 0.787 0.859
Li 0.996 0.419 0.630
Li 0.006 0.205 0.885
Energy 76.86 meV per atom.

O10: a 3.733, b 7.813, c 16.674, α 94.9, β 89.7, γ 89.9
Br 0.504 0.056 0.967
Br 0.501 0.106 0.301
Br 0.499 0.605 0.296
Br 0.003 0.317 0.142
Br 0.997 0.883 0.452
Br 0.004 0.835 0.144
Cr 1.000 0.355 0.290
Li 0.496 0.132 0.471
Li 0.504 0.070 0.121
Cr 1.000 0.854 0.293
Br 0.997 0.383 0.449
As 0.513 0.479 0.828
Br 0.008 0.927 0.783
Br 0.492 0.648 0.619
As 0.010 0.570 0.926
Br 0.493 0.194 0.627
Li 0.497 0.640 0.463
Cr 0.507 0.790 0.864
Cr 0.992 0.425 0.633
Li 0.005 0.206 0.895
Energy 79.96 meV per atom.

O11: a 3.740, b 7.820, c 16.795, α 94.0, β 89.9, γ 90.1
Br 0.504 0.060 0.966
Br 0.500 0.117 0.313
Br 0.499 0.621 0.310
Br 0.002 0.321 0.140
Br 0.999 0.893 0.465
Br 0.001 0.863 0.140
Li 1.000 0.372 0.292
Cr 0.499 0.142 0.470
Cr 0.502 0.090 0.129
Li 0.998 0.863 0.296
Br 0.999 0.391 0.458
As 0.509 0.417 0.823
Br 0.001 0.943 0.781
Br 0.499 0.653 0.616
As 0.008 0.510 0.919
Br 0.499 0.178 0.618
Cr 0.499 0.644 0.467
Li 0.500 0.780 0.841
Li 0.000 0.418 0.636
Cr 0.006 0.201 0.882
Energy 80.07 meV per atom.

## Every temperature

Canonical Monte Carlo (mchammer), cooling 16 boxes of 6×18×2 cells with 1728 shared sites, for about 146 kept sweeps at each temperature. Energies are from the lowest ordering in DFT, and ± is the standard error over the boxes. Vibrations are left out. The random limit has 89.84 meV per atom (± 3.41 over refits, in its height over the lowest ordering's fitted energy), and an entropy of 0.2773 k per atom, from which the rest is integrated. Its error grows on cooling, and can take it below zero
| T (K) | Energy (meV/atom) | Heat capacity (k per shared site) | Entropy (k/atom) | Free energy (meV/atom) |
| --- | --- | --- | --- | --- |
| 40000 | 78.72 ± 0.07 | 0.006 ± 0.000 | 0.2756 | −871.41 |
| 16000 | 66.24 ± 0.14 | 0.033 ± 0.002 | 0.2693 | −305.08 |
| 9000 | 53.05 ± 0.08 | 0.085 ± 0.004 | 0.2560 | −145.51 |
| 6000 | 41.40 ± 0.05 | 0.138 ± 0.007 | 0.2372 | −81.27 |
| 4000 | 28.95 ± 0.06 | 0.208 ± 0.009 | 0.2071 | −42.45 |
| 3000 | 20.67 ± 0.04 | 0.259 ± 0.007 | 0.1791 | −25.64 |
| 2703 | 17.87 ± 0.02 | 0.272 ± 0.006 | 0.1677 | −21.19 |
| 2599 | 16.92 ± 0.02 | 0.285 ± 0.006 | 0.1635 | −19.71 |
| 2495 | 15.93 ± 0.02 | 0.269 ± 0.008 | 0.1590 | −18.26 |
| 2400 | 15.02 ± 0.02 | 0.289 ± 0.008 | 0.1547 | −16.98 |
| 2287 | 13.92 ± 0.02 | 0.274 ± 0.006 | 0.1492 | −15.50 |
| 2183 | 12.85 ± 0.02 | 0.276 ± 0.005 | 0.1437 | −14.18 |
| 2079 | 11.87 ± 0.02 | 0.282 ± 0.008 | 0.1384 | −12.92 |
| 2000 | 11.08 ± 0.02 | 0.274 ± 0.009 | 0.1339 | −11.99 |
| 1872 | 9.85 ± 0.01 | 0.270 ± 0.004 | 0.1265 | −10.55 |
| 1768 | 8.85 ± 0.02 | 0.273 ± 0.008 | 0.1201 | −9.45 |
| 1700 | 8.20 ± 0.03 | 0.279 ± 0.009 | 0.1158 | −8.76 |
| 1664 | 7.86 ± 0.02 | 0.270 ± 0.008 | 0.1134 | −8.40 |
| 1450 | 5.88 ± 0.03 | 0.243 ± 0.007 | 0.0986 | −6.44 |
| 1200 | 3.50 ± 0.03 | 0.260 ± 0.014 | 0.0775 | −4.52 |
| 1050 | 2.06 ± 0.03 | 0.308 ± 0.015 | 0.0627 | −3.61 |
| 900 | 0.63 ± 0.03 | 0.267 ± 0.017 | 0.0455 | −2.90 |
| 780 | −0.42 ± 0.04 | 0.189 ± 0.019 | 0.0309 | −2.50 |
| 680 | −1.15 ± 0.04 | 0.132 ± 0.016 | 0.0193 | −2.28 |
| 600 | −1.54 ± 0.03 | 0.069 ± 0.012 | 0.0121 | −2.17 |
| 520 | −1.82 ± 0.02 | 0.047 ± 0.007 | 0.0064 | −2.10 |
| 450 | −1.98 ± 0.01 | 0.016 ± 0.003 | 0.0024 | −2.08 |
| 390 | −2.04 ± 0.01 | 0.010 ± 0.004 | 0.0009 | −2.07 |
| 340 | −2.08 ± 0.01 | 0.001 ± 0.000 | −0.0003 | −2.07 |
| 300 | −2.08 ± 0.01 | 0.001 ± 0.001 | −0.0006 | −2.07 |
| 260 | −2.10 ± 0.01 | 0.000 ± 0.000 | −0.0011 | −2.07 |
| 225 | −2.10 ± 0.01 | 0.005 ± 0.004 | −0.0014 | −2.07 |
| 195 | −2.11 ± 0.00 | 0.000 ± 0.000 | −0.0020 | −2.08 |
| 170 | −2.11 ± 0.00 | 0.000 ± 0.000 | −0.0020 | −2.08 |
| 145 | −2.11 ± 0.00 | 0.000 ± 0.000 | −0.0020 | −2.09 |
| 125 | −2.11 ± 0.00 | 0.000 ± 0.000 | −0.0020 | −2.09 |
| 105 | −2.11 ± 0.00 | 0.000 ± 0.000 | −0.0020 | −2.09 |
| 90 | −2.11 ± 0.00 | 0.000 ± 0.000 | −0.0020 | −2.10 |
| 75 | −2.11 ± 0.00 | 0.000 ± 0.000 | −0.0020 | −2.10 |
| 62 | −2.11 ± 0.00 | 0.000 ± 0.000 | −0.0020 | −2.10 |
| 50 | −2.11 ± 0.00 | 0.000 ± 0.000 | −0.0020 | −2.10 |
| 40 | −2.11 ± 0.00 | 0.000 ± 0.000 | −0.0020 | −2.11 |

Order of Li/Cr in those boxes. α is the Warren–Cowley parameter of a shell, with its number of neighbours: negative where unlike neighbours are commoner than by chance. The strongest wave's share of the occupations' variance, and the correlation beyond a quarter of the box along each axis (a root mean square), are near 0 without long-range order. Both leave out the order that comes from each element's preference for kinds of site, which the next table has, so they are also 0 in a crystal that is fully ordered in that way
| T (K) | α at 3.57 Å (0.5) | α at 3.72 Å (2) | α at 3.87 Å (3) | α at 4.16 Å (2) | α at 4.49 Å (0.5) | Strongest wave | Far along a | Far along b | Far along c |
| --- | --- | --- | --- | --- | --- | --- | --- | --- | --- |
| 40000 | −0.001 | −0.002 | −0.010 | 0.004 | −0.002 | 0.019 | 0.03 | 0.03 | 0.03 |
| 16000 | 0.041 | 0.009 | −0.018 | 0.020 | 0.014 | 0.019 | 0.03 | 0.02 | 0.03 |
| 9000 | 0.142 | 0.057 | −0.029 | 0.067 | 0.071 | 0.018 | 0.02 | 0.02 | 0.02 |
| 6000 | 0.290 | 0.121 | −0.041 | 0.138 | 0.131 | 0.017 | 0.02 | 0.02 | 0.02 |
| 4000 | 0.513 | 0.241 | −0.058 | 0.257 | 0.245 | 0.015 | 0.02 | 0.02 | 0.02 |
| 3000 | 0.689 | 0.347 | −0.077 | 0.364 | 0.353 | 0.013 | 0.02 | 0.02 | 0.02 |
| 2703 | 0.754 | 0.393 | −0.085 | 0.407 | 0.395 | 0.013 | 0.02 | 0.02 | 0.02 |
| 2599 | 0.774 | 0.409 | −0.089 | 0.423 | 0.411 | 0.012 | 0.02 | 0.02 | 0.02 |
| 2495 | 0.796 | 0.427 | −0.092 | 0.440 | 0.428 | 0.012 | 0.01 | 0.01 | 0.02 |
| 2400 | 0.816 | 0.445 | −0.097 | 0.458 | 0.447 | 0.012 | 0.01 | 0.01 | 0.02 |
| 2287 | 0.841 | 0.466 | −0.102 | 0.478 | 0.469 | 0.011 | 0.01 | 0.01 | 0.02 |
| 2183 | 0.864 | 0.488 | −0.107 | 0.499 | 0.490 | 0.011 | 0.01 | 0.01 | 0.01 |
| 2079 | 0.885 | 0.509 | −0.113 | 0.520 | 0.513 | 0.011 | 0.01 | 0.01 | 0.01 |
| 2000 | 0.900 | 0.528 | −0.118 | 0.538 | 0.533 | 0.010 | 0.01 | 0.01 | 0.01 |
| 1872 | 0.924 | 0.557 | −0.128 | 0.566 | 0.562 | 0.010 | 0.01 | 0.01 | 0.01 |
| 1768 | 0.941 | 0.582 | −0.136 | 0.590 | 0.589 | 0.009 | 0.01 | 0.01 | 0.01 |
| 1700 | 0.951 | 0.601 | −0.143 | 0.608 | 0.608 | 0.009 | 0.01 | 0.01 | 0.01 |
| 1664 | 0.956 | 0.610 | −0.147 | 0.618 | 0.618 | 0.009 | 0.01 | 0.01 | 0.01 |
| 1450 | 0.979 | 0.673 | −0.171 | 0.677 | 0.687 | 0.007 | 0.01 | 0.01 | 0.01 |
| 1200 | 0.994 | 0.759 | −0.211 | 0.760 | 0.774 | 0.005 | 0.01 | 0.01 | 0.01 |
| 1050 | 0.998 | 0.816 | −0.238 | 0.816 | 0.835 | 0.004 | 0.01 | 0.01 | 0.01 |
| 900 | 0.999 | 0.877 | −0.268 | 0.877 | 0.893 | 0.003 | 0.00 | 0.00 | 0.00 |
| 780 | 1.000 | 0.925 | −0.292 | 0.924 | 0.940 | 0.002 | 0.00 | 0.00 | 0.00 |
| 680 | 1.000 | 0.957 | −0.309 | 0.956 | 0.968 | 0.001 | 0.00 | 0.00 | 0.00 |
| 600 | 1.000 | 0.974 | −0.319 | 0.974 | 0.983 | 0.001 | 0.00 | 0.00 | 0.00 |
| 520 | 1.000 | 0.987 | −0.326 | 0.987 | 0.993 | 0.000 | 0.00 | 0.00 | 0.00 |
| 450 | 1.000 | 0.994 | −0.330 | 0.994 | 0.998 | 0.000 | 0.00 | 0.00 | 0.00 |
| 390 | 1.000 | 0.997 | −0.331 | 0.997 | 0.998 | 0.000 | 0.00 | 0.00 | 0.00 |
| 340 | 1.000 | 0.998 | −0.332 | 0.998 | 0.999 | 0.000 | 0.00 | 0.00 | 0.00 |
| 300 | 1.000 | 0.999 | −0.333 | 0.999 | 0.999 | 0.000 | 0.00 | 0.00 | 0.00 |
| 260 | 1.000 | 0.999 | −0.333 | 0.999 | 0.999 | 0.000 | 0.00 | 0.00 | 0.00 |
| 225 | 1.000 | 0.999 | −0.333 | 0.999 | 0.999 | 0.000 | 0.00 | 0.00 | 0.00 |
| 195 | 1.000 | 1.000 | −0.333 | 1.000 | 1.000 | 0.000 | 0.00 | 0.00 | 0.00 |
| 170 | 1.000 | 1.000 | −0.333 | 1.000 | 1.000 | 0.000 | 0.00 | 0.00 | 0.00 |
| 145 | 1.000 | 1.000 | −0.333 | 1.000 | 1.000 | 0.000 | 0.00 | 0.00 | 0.00 |
| 125 | 1.000 | 1.000 | −0.333 | 1.000 | 1.000 | 0.000 | 0.00 | 0.00 | 0.00 |
| 105 | 1.000 | 1.000 | −0.333 | 1.000 | 1.000 | 0.000 | 0.00 | 0.00 | 0.00 |
| 90 | 1.000 | 1.000 | −0.333 | 1.000 | 1.000 | 0.000 | 0.00 | 0.00 | 0.00 |
| 75 | 1.000 | 1.000 | −0.333 | 1.000 | 1.000 | 0.000 | 0.00 | 0.00 | 0.00 |
| 62 | 1.000 | 1.000 | −0.333 | 1.000 | 1.000 | 0.000 | 0.00 | 0.00 | 0.00 |
| 50 | 1.000 | 1.000 | −0.333 | 1.000 | 1.000 | 0.000 | 0.00 | 0.00 | 0.00 |
| 40 | 1.000 | 1.000 | −0.333 | 1.000 | 1.000 | 0.000 | 0.00 | 0.00 | 0.00 |

The three sizes side by side, as 4×4×2 / 4×12×2 / 6×18×2 cells, with about 2667 / 550 / 146 kept sweeps at each temperature. A larger box whose energy stays above a smaller one's may have fallen out of equilibrium, and its entropy is then too high
| T (K) | Energy (meV/atom) | Heat capacity (k per shared site) | Strongest wave of Li/Cr |
| --- | --- | --- | --- |
| 40000 | 78.67 / 78.82 / 78.72 | 0.01 / 0.01 / 0.01 | 0.10 / 0.04 / 0.02 |
| 16000 | 66.40 / 66.32 / 66.24 | 0.04 / 0.03 / 0.03 | 0.10 / 0.04 / 0.02 |
| 9000 | 52.94 / 53.06 / 53.05 | 0.09 / 0.09 / 0.08 | 0.09 / 0.04 / 0.02 |
| 6000 | 41.33 / 41.34 / 41.40 | 0.15 / 0.14 / 0.14 | 0.09 / 0.03 / 0.02 |
| 4000 | 28.94 / 29.03 / 28.95 | 0.22 / 0.23 / 0.21 | 0.08 / 0.03 / 0.01 |
| 3000 | 20.55 / 20.61 / 20.67 | 0.26 / 0.25 / 0.26 | 0.07 / 0.03 / 0.01 |
| 2703 | 17.80 / 17.89 / 17.87 | 0.27 / 0.27 / 0.27 | 0.06 / 0.03 / 0.01 |
| 2599 | 16.73 / 16.87 / 16.92 | 0.28 / 0.29 / 0.29 | 0.06 / 0.02 / 0.01 |
| 2495 | 15.78 / 15.85 / 15.93 | 0.28 / 0.28 / 0.27 | 0.06 / 0.02 / 0.01 |
| 2400 | 14.91 / 14.97 / 15.02 | 0.29 / 0.28 / 0.29 | 0.06 / 0.02 / 0.01 |
| 2287 | 13.78 / 13.85 / 13.92 | 0.28 / 0.28 / 0.27 | 0.05 / 0.02 / 0.01 |
| 2183 | 12.81 / 12.85 / 12.85 | 0.28 / 0.29 / 0.28 | 0.05 / 0.02 / 0.01 |
| 2079 | 11.73 / 11.82 / 11.87 | 0.29 / 0.27 / 0.28 | 0.05 / 0.02 / 0.01 |
| 2000 | 10.94 / 11.09 / 11.08 | 0.28 / 0.28 / 0.27 | 0.05 / 0.02 / 0.01 |
| 1872 | 9.73 / 9.85 / 9.85 | 0.27 / 0.28 / 0.27 | 0.05 / 0.02 / 0.01 |
| 1768 | 8.77 / 8.82 / 8.85 | 0.27 / 0.27 / 0.27 | 0.04 / 0.02 / 0.01 |
| 1700 | 8.12 / 8.16 / 8.20 | 0.27 / 0.27 / 0.28 | 0.04 / 0.02 / 0.01 |
| 1664 | 7.72 / 7.88 / 7.86 | 0.28 / 0.28 / 0.27 | 0.04 / 0.02 / 0.01 |
| 1450 | 5.73 / 5.90 / 5.88 | 0.27 / 0.29 / 0.24 | 0.03 / 0.01 / 0.01 |
| 1200 | 3.35 / 3.47 / 3.50 | 0.27 / 0.27 / 0.26 | 0.03 / 0.01 / 0.01 |
| 1050 | 1.90 / 1.97 / 2.06 | 0.28 / 0.30 / 0.31 | 0.02 / 0.01 / 0.00 |
| 900 | 0.50 / 0.60 / 0.63 | 0.25 / 0.29 / 0.27 | 0.01 / 0.01 / 0.00 |
| 780 | −0.61 / −0.52 / −0.42 | 0.23 / 0.22 / 0.19 | 0.01 / 0.00 / 0.00 |
| 680 | −1.29 / −1.24 / −1.15 | 0.20 / 0.14 / 0.13 | 0.00 / 0.00 / 0.00 |
| 600 | −1.82 / −1.64 / −1.54 | 0.11 / 0.09 / 0.07 | 0.00 / 0.00 / 0.00 |
| 520 | −2.01 / −1.93 / −1.82 | 0.05 / 0.06 / 0.05 | 0.00 / 0.00 / 0.00 |
| 450 | −2.08 / −2.04 / −1.98 | 0.02 / 0.02 / 0.02 | 0.00 / 0.00 / 0.00 |
| 390 | −2.11 / −2.11 / −2.04 | 0.00 / 0.00 / 0.01 | 0.00 / 0.00 / 0.00 |
| 340 | −2.11 / −2.11 / −2.08 | 0.00 / 0.00 / 0.00 | 0.00 / 0.00 / 0.00 |
| 300 | −2.11 / −2.11 / −2.08 | 0.00 / 0.00 / 0.00 | 0.00 / 0.00 / 0.00 |
| 260 | −2.11 / −2.11 / −2.10 | 0.00 / 0.00 / 0.00 | 0.00 / 0.00 / 0.00 |
| 225 | −2.11 / −2.11 / −2.10 | 0.00 / 0.00 / 0.00 | 0.00 / 0.00 / 0.00 |
| 195 | −2.11 / −2.11 / −2.11 | 0.00 / 0.00 / 0.00 | 0.00 / 0.00 / 0.00 |
| 170 | −2.11 / −2.11 / −2.11 | 0.00 / 0.00 / 0.00 | 0.00 / 0.00 / 0.00 |
| 145 | −2.11 / −2.11 / −2.11 | 0.00 / 0.00 / 0.00 | 0.00 / 0.00 / 0.00 |
| 125 | −2.11 / −2.11 / −2.11 | 0.00 / 0.00 / 0.00 | 0.00 / 0.00 / 0.00 |
| 105 | −2.11 / −2.11 / −2.11 | 0.00 / 0.00 / 0.00 | 0.00 / 0.00 / 0.00 |
| 90 | −2.11 / −2.11 / −2.11 | 0.00 / 0.00 / 0.00 | 0.00 / 0.00 / 0.00 |
| 75 | −2.11 / −2.11 / −2.11 | 0.00 / 0.00 / 0.00 | 0.00 / 0.00 / 0.00 |
| 62 | −2.11 / −2.11 / −2.11 | 0.00 / 0.00 / 0.00 | 0.00 / 0.00 / 0.00 |
| 50 | −2.11 / −2.11 / −2.11 | 0.00 / 0.00 / 0.00 | 0.00 / 0.00 / 0.00 |
| 40 | −2.11 / −2.11 / −2.11 | 0.00 / 0.00 / 0.00 | 0.00 / 0.00 / 0.00 |
